# Thermal expansion and heat capacity: NaTi3Al3Br4Cl18, polymorph S424

The nominal charges in NaTi3Al3Br4Cl18 are Na +1, Ti +4, Al +3, Br -1 and Cl -1.

Thermal expansion and heat capacity of polymorph S424, from harmonic phonons in the learned potential
| T (K) | Heat capacity at a fixed cell (J/(K mol of atoms)) | Vibrational entropy (J/(K mol of atoms)) |
| --- | --- | --- |
| 50 | 10.83 | 9.47 |
| 100 | 15.92 | 18.79 |
| 150 | 18.63 | 25.80 |
| 200 | 20.43 | 31.42 |
| 250 | 21.63 | 36.12 |
| 300 | 22.44 | 40.14 |
| 350 | 23.00 | 43.64 |
| 400 | 23.40 | 46.74 |
| 450 | 23.69 | 49.52 |
| 500 | 23.91 | 52.02 |
| 600 | 24.21 | 56.41 |
| 700 | 24.39 | 60.16 |
| 800 | 24.52 | 63.42 |
| 900 | 24.60 | 66.32 |
| 1000 | 24.66 | 68.91 |

Limits and warnings
Polymorph S424's thermal expansion couldn't be calculated. To first order, warming to 300 K would strain it by 1.9% in the mean and 2.8% along one direction, and that theory is used only up to 1.7% and 3%. On the 8×6×6 mesh that gives the expansion, which can miss softer modes between its points, its lowest interpolated branch reaches 0.06i THz, and so soft a branch can make the strains from warming far too large.
With the force constants interpolated between the supercell's own wave vectors, S424 has imaginary modes down to 0.07i THz, which are left out of any sum that meets them. At q = (0, 0, 1/6) in the conventional cell's reciprocal axes, interpolation gives 0.07i THz, and a supercell that holds that wave vector gives 0.14 THz. So that mode is an artefact of the interpolation.
In S424 54% of the rms force at 300 K isn't harmonic, so its values at that temperature and above are rough.
No separate long-range electric term is added to the phonons, so the splitting of longitudinal from transverse optical modes is missing at Γ and rough near it.
Values above room temperature assume that the phase survives.

Wall time and hardware
The relaxation and the phonons at rest, under strain and at each volume, with their tests, in the learned potential, for S424 (58 atoms in the cell): 132 s on one H100 and 20 CPU cores, both shared with up to five other calculations.
